# Ordering by a cluster expansion and Monte Carlo: BaEuZnBr6

DFT here is VASP in r²SCAN+rVV10.

## The cells

The lattice of BaEuZnBr6 (F1), in its primitive cell (Å, degrees and fractional coordinates), with the shared sites' fillings Ba 0.5, Eu 0.5
P-1; a 7.457, b 7.473, c 10.746, α 79.5, β 80.3, γ 89.2
Zn 0.695 0.773 0.063
Zn 0.305 0.227 0.937
Br 0.752 0.510 0.502
Br 0.248 0.490 0.498
Br 0.753 0.012 0.497
Br 0.247 0.988 0.503
Br 0.780 0.034 0.143
Br 0.220 0.966 0.857
Br 0.255 0.163 0.166
Br 0.745 0.837 0.834
Br 0.392 0.651 0.140
Br 0.608 0.349 0.860
Br 0.887 0.536 0.154
Br 0.113 0.464 0.846
Ba/Eu 0.459 0.703 0.679
Ba/Eu 0.961 0.204 0.676
Ba/Eu 0.541 0.297 0.321
Ba/Eu 0.039 0.796 0.324

The last line of VASP's OSZICAR on the fine mesh, in eV for the primitive cell
O2, 18 atoms: 1 F= -.34133927E+03 E0= -.34133927E+03  d E =-.492254E-15  mag=    14.0000
O3, 36 atoms: 1 F= -.68266971E+03 E0= -.68266971E+03  d E =-.210744E-16  mag=    28.0000
F1-1, 54 atoms: 1 F= -.10240039E+04 E0= -.10240039E+04  d E =-.905280E-27  mag=    42.0000
O5, 36 atoms: 1 F= -.68266523E+03 E0= -.68266523E+03  d E =-.128913E-15  mag=    28.0000
O7, 36 atoms: 1 F= -.68265775E+03 E0= -.68265775E+03  d E =-.911715E-14  mag=    28.0000
O8, 36 atoms: 1 F= -.68265687E+03 E0= -.68265687E+03  d E =-.728661E-18  mag=    28.0000
F1-SQS, 54 atoms: 1 F= -.10239805E+04 E0= -.10239805E+04  d E =-.257743E-31  mag=    42.0000
O10, 36 atoms: 1 F= -.68265351E+03 E0= -.68265351E+03  d E =-.546873E-17  mag=    28.0000
O11, 36 atoms: 1 F= -.68265176E+03 E0= -.68265176E+03  d E =-.693274E-18  mag=    28.0000
O13, 18 atoms: 1 F= -.34131733E+03 E0= -.34131733E+03  d E =-.858562E-12  mag=    14.0000
O14, 18 atoms: 1 F= -.34131521E+03 E0= -.34131521E+03  d E =-.107812E-11  mag=    14.0000
O15, 18 atoms: 1 F= -.34128439E+03 E0= -.34128439E+03  d E =-.266664E-21  mag=    14.0000

Orderings in DFT, in meV per atom from the lowest. Those without an earlier name are named O with their rank
| Ordering | Atoms | Space group | Volume (Å³/atom) | Gap in r²SCAN+rVV10 (eV) | DFT | Predicted with it left out |
| --- | --- | --- | --- | --- | --- | --- |
| S2 | 36 | P-1 | 32.39 | 1.004 | 0.00 | 0.30 |
| O2 | 18 | P-1 | 32.55 | 0.996 | 0.09 | 0.37 |
| O3 | 36 | P-1 | 32.40 | 1.040 | 0.34 | 0.32 |
| F1-1 | 54 | P1 | 32.40 | 0.978 | 0.35 | 0.26 |
| O5 | 36 | P1 | 32.39 | 1.018 | 0.46 | 0.31 |
| O6 | 36 | P1 | 32.36 | 0.989 | 0.65 | 0.83 |
| O7 | 36 | P-1 | 32.38 | 1.027 | 0.67 | 0.51 |
| O8 | 36 | P1 | 32.40 | 1.044 | 0.69 | 0.51 |
| F1-SQS | 54 | P1 | 32.37 | 1.008 | 0.78 | 0.94 |
| O10 | 36 | P-1 | 32.37 | 1.037 | 0.79 | 0.64 |
| O11 | 36 | P-1 | 32.31 | 1.020 | 0.84 | 0.85 |
| O12 | 36 | P-1 | 32.38 | 0.997 | 1.00 | 0.74 |
| O13 | 18 | P1 | 32.36 | 1.040 | 1.31 | 1.09 |
| O14 | 18 | P-1 | 32.43 | 1.091 | 1.43 | 1.40 |
| O15 | 18 | P1 | 32.40 | 1.042 | 3.14 | 2.94 |

## The lowest new orderings as DFT relaxed them

O2: a 7.557, b 7.474, c 10.672, α 80.0, β 80.8, γ 88.7
Zn 0.690 0.762 0.562
Zn 0.310 0.238 0.438
Br 0.740 0.517 0.004
Br 0.260 0.483 0.996
Br 0.741 0.020 0.996
Br 0.259 0.980 0.004
Br 0.765 0.031 0.639
Br 0.235 0.969 0.361
Br 0.253 0.171 0.670
Br 0.747 0.829 0.330
Br 0.394 0.641 0.640
Br 0.606 0.359 0.360
Br 0.870 0.515 0.655
Br 0.130 0.485 0.345
Eu 0.462 0.705 0.178
Ba 0.960 0.206 0.182
Eu 0.538 0.295 0.822
Ba 0.040 0.794 0.818
Energy 0.09 meV per atom.

O3: a 7.476, b 10.714, c 15.051, α 79.2, β 89.0, γ 80.1
Zn 0.306 0.940 0.108
Zn 0.694 0.061 0.392
Br 0.252 0.495 0.245
Br 0.748 0.505 0.255
Br 0.248 0.504 0.501
Br 0.753 0.496 0.999
Br 0.209 0.860 0.492
Br 0.791 0.140 0.008
Br 0.763 0.829 0.424
Br 0.237 0.172 0.076
Br 0.608 0.874 0.171
Br 0.392 0.127 0.329
Br 0.113 0.852 0.227
Br 0.888 0.148 0.273
Ba 0.546 0.312 0.147
Ba 0.042 0.319 0.404
Ba 0.454 0.688 0.354
Ba 0.959 0.681 0.096
Zn 0.302 0.935 0.622
Zn 0.699 0.065 0.878
Br 0.250 0.496 0.742
Br 0.751 0.504 0.758
Br 0.253 0.501 0.982
Br 0.748 0.499 0.518
Br 0.241 0.855 0.978
Br 0.760 0.145 0.523
Br 0.743 0.834 0.909
Br 0.258 0.167 0.591
Br 0.608 0.849 0.674
Br 0.393 0.152 0.827
Br 0.115 0.838 0.739
Br 0.885 0.162 0.761
Eu 0.539 0.324 0.652
Eu 0.040 0.326 0.893
Eu 0.462 0.676 0.848
Eu 0.961 0.675 0.607
Energy 0.34 meV per atom.

O5: a 7.493, b 10.700, c 15.018, α 80.2, β 89.0, γ 79.4
Zn 0.770 0.065 0.345
Zn 0.228 0.939 0.143
Br 0.503 0.503 0.375
Br 0.489 0.493 0.116
Br 0.006 0.497 0.375
Br 0.986 0.502 0.115
Br 0.036 0.132 0.393
Br 0.972 0.854 0.102
Br 0.162 0.170 0.114
Br 0.820 0.833 0.377
Br 0.670 0.142 0.192
Br 0.337 0.868 0.296
Br 0.531 0.148 0.442
Br 0.460 0.845 0.047
Ba 0.698 0.682 0.224
Ba 0.199 0.684 0.482
Ba 0.294 0.315 0.268
Eu 0.802 0.326 0.014
Zn 0.770 0.060 0.852
Zn 0.231 0.936 0.659
Br 0.529 0.506 0.874
Br 0.480 0.496 0.634
Br 0.033 0.497 0.875
Br 0.979 0.504 0.634
Br 0.029 0.150 0.884
Br 0.962 0.863 0.619
Br 0.173 0.169 0.632
Br 0.841 0.828 0.875
Br 0.640 0.136 0.703
Br 0.349 0.852 0.809
Br 0.536 0.162 0.945
Br 0.475 0.844 0.568
Eu 0.706 0.681 0.733
Eu 0.209 0.673 0.977
Eu 0.302 0.320 0.774
Ba 0.791 0.318 0.526
Energy 0.46 meV per atom.

O7: a 7.461, b 10.704, c 15.084, α 79.2, β 89.1, γ 80.1
Zn 0.305 0.939 0.108
Zn 0.698 0.063 0.377
Br 0.255 0.497 0.235
Br 0.754 0.508 0.248
Br 0.251 0.503 0.493
Br 0.752 0.497 0.010
Br 0.233 0.865 0.488
Br 0.777 0.150 0.018
Br 0.768 0.832 0.409
Br 0.253 0.172 0.079
Br 0.611 0.862 0.164
Br 0.395 0.137 0.316
Br 0.104 0.849 0.222
Br 0.878 0.160 0.257
Eu 0.540 0.323 0.144
Ba 0.044 0.319 0.395
Ba 0.455 0.686 0.346
Eu 0.962 0.676 0.098
Zn 0.303 0.938 0.623
Zn 0.695 0.062 0.892
Br 0.247 0.492 0.752
Br 0.746 0.504 0.766
Br 0.249 0.503 0.991
Br 0.750 0.498 0.507
Br 0.223 0.850 0.982
Br 0.767 0.136 0.512
Br 0.748 0.828 0.922
Br 0.233 0.169 0.591
Br 0.606 0.863 0.684
Br 0.389 0.138 0.836
Br 0.123 0.841 0.743
Br 0.896 0.152 0.778
Ba 0.546 0.314 0.654
Eu 0.039 0.325 0.902
Eu 0.461 0.677 0.856
Ba 0.957 0.681 0.605
Energy 0.67 meV per atom.

O8: a 7.475, b 10.722, c 15.045, α 79.1, β 89.0, γ 80.2
Zn 0.306 0.937 0.107
Zn 0.695 0.063 0.388
Br 0.246 0.501 0.239
Br 0.754 0.512 0.250
Br 0.255 0.500 0.497
Br 0.761 0.502 0.004
Br 0.226 0.866 0.490
Br 0.787 0.147 0.008
Br 0.762 0.832 0.414
Br 0.243 0.169 0.076
Br 0.611 0.866 0.165
Br 0.393 0.133 0.326
Br 0.103 0.849 0.222
Br 0.889 0.151 0.270
Ba 0.545 0.318 0.145
Ba 0.040 0.321 0.401
Ba 0.451 0.689 0.348
Eu 0.962 0.677 0.097
Zn 0.303 0.939 0.624
Zn 0.697 0.063 0.881
Br 0.255 0.488 0.747
Br 0.742 0.498 0.763
Br 0.246 0.505 0.986
Br 0.742 0.493 0.514
Br 0.228 0.849 0.981
Br 0.763 0.139 0.521
Br 0.748 0.831 0.919
Br 0.253 0.170 0.591
Br 0.606 0.858 0.683
Br 0.390 0.143 0.828
Br 0.123 0.840 0.744
Br 0.883 0.159 0.763
Eu 0.539 0.319 0.653
Eu 0.042 0.324 0.895
Eu 0.465 0.677 0.855
Ba 0.957 0.678 0.607
Energy 0.69 meV per atom.

O10: a 7.490, b 11.994, c 14.048, α 69.9, β 81.6, γ 81.2
Zn 0.269 0.924 0.638
Zn 0.726 0.561 0.877
Br 0.023 0.126 0.883
Br 0.995 0.371 0.629
Br 0.513 0.121 0.879
Br 0.480 0.373 0.633
Br 0.530 0.922 0.719
Br 0.462 0.560 0.799
Br 0.682 0.218 0.451
Br 0.338 0.293 0.037
Br 0.166 0.114 0.518
Br 0.849 0.368 0.983
Br 0.039 0.878 0.781
Br 0.972 0.609 0.741
Eu 0.202 0.358 0.822
Eu 0.702 0.109 0.064
Ba 0.800 0.134 0.683
Ba 0.296 0.390 0.428
Zn 0.274 0.439 0.123
Zn 0.731 0.076 0.362
Br 0.005 0.629 0.371
Br 0.977 0.874 0.117
Br 0.520 0.627 0.367
Br 0.487 0.879 0.121
Br 0.538 0.440 0.201
Br 0.470 0.078 0.281
Br 0.662 0.707 0.963
Br 0.318 0.782 0.549
Br 0.151 0.632 0.017
Br 0.834 0.886 0.482
Br 0.028 0.391 0.259
Br 0.961 0.122 0.219
Ba 0.200 0.866 0.317
Ba 0.704 0.610 0.572
Eu 0.798 0.642 0.178
Eu 0.298 0.891 0.936
Energy 0.79 meV per atom.

O11: a 7.486, b 10.694, c 15.004, α 80.1, β 89.1, γ 79.5
Zn 0.271 0.562 0.105
Zn 0.729 0.438 0.895
Br 0.017 0.000 0.129
Br 0.983 1.000 0.871
Br 0.506 0.992 0.131
Br 0.494 0.008 0.869
Br 0.534 0.636 0.150
Br 0.466 0.364 0.850
Br 0.679 0.669 0.868
Br 0.321 0.331 0.132
Br 0.166 0.636 0.951
Br 0.834 0.364 0.049
Br 0.040 0.655 0.202
Br 0.960 0.345 0.798
Ba 0.201 0.184 0.976
Ba 0.702 0.179 0.234
Ba 0.799 0.816 0.024
Ba 0.298 0.821 0.766
Zn 0.273 0.562 0.592
Zn 0.727 0.438 0.408
Br 0.010 0.011 0.621
Br 0.990 0.989 0.379
Br 0.527 0.001 0.620
Br 0.473 0.999 0.380
Br 0.537 0.644 0.629
Br 0.463 0.356 0.371
Br 0.661 0.671 0.378
Br 0.339 0.329 0.622
Br 0.148 0.642 0.442
Br 0.852 0.358 0.558
Br 0.028 0.655 0.683
Br 0.972 0.345 0.317
Eu 0.203 0.179 0.482
Eu 0.704 0.178 0.725
Eu 0.797 0.821 0.518
Eu 0.296 0.822 0.275
Energy 0.84 meV per atom.

O13: a 7.475, b 7.514, c 10.707, α 79.4, β 80.3, γ 89.1
Zn 0.696 0.771 0.064
Zn 0.306 0.230 0.937
Br 0.746 0.522 0.505
Br 0.247 0.498 0.494
Br 0.756 0.005 0.496
Br 0.255 0.975 0.502
Br 0.790 0.032 0.137
Br 0.239 0.967 0.854
Br 0.242 0.160 0.169
Br 0.746 0.826 0.832
Br 0.390 0.664 0.142
Br 0.607 0.356 0.865
Br 0.898 0.545 0.155
Br 0.127 0.476 0.845
Eu 0.460 0.702 0.678
Ba 0.959 0.204 0.682
Ba 0.546 0.299 0.316
Eu 0.041 0.798 0.325
Energy 1.31 meV per atom.

O14: a 7.462, b 7.524, c 10.771, α 78.7, β 79.9, γ 89.4
Zn 0.703 0.779 0.564
Zn 0.297 0.221 0.436
Br 0.759 0.509 0.005
Br 0.241 0.491 0.995
Br 0.759 0.011 0.999
Br 0.241 0.989 0.001
Br 0.788 0.034 0.645
Br 0.212 0.966 0.355
Br 0.246 0.160 0.667
Br 0.754 0.840 0.333
Br 0.394 0.667 0.640
Br 0.606 0.333 0.360
Br 0.903 0.552 0.654
Br 0.097 0.448 0.346
Ba 0.453 0.697 0.184
Eu 0.959 0.200 0.174
Ba 0.547 0.303 0.816
Eu 0.041 0.800 0.826
Energy 1.43 meV per atom.

O15: a 7.458, b 7.478, c 10.787, α 79.4, β 80.5, γ 89.2
Zn 0.700 0.772 0.059
Zn 0.311 0.230 0.931
Br 0.749 0.511 0.514
Br 0.250 0.485 0.506
Br 0.752 0.014 0.508
Br 0.252 0.984 0.512
Br 0.778 0.037 0.137
Br 0.223 0.968 0.854
Br 0.252 0.171 0.161
Br 0.748 0.840 0.829
Br 0.395 0.657 0.135
Br 0.614 0.352 0.855
Br 0.892 0.536 0.148
Br 0.120 0.468 0.840
Eu 0.461 0.702 0.683
Eu 0.963 0.204 0.680
Ba 0.545 0.299 0.321
Ba 0.044 0.798 0.323
Energy 3.14 meV per atom.

## Every temperature

Canonical Monte Carlo (mchammer), cooling 16 boxes of 12×6×6 cells with 1728 shared sites, for about 31 kept sweeps at each temperature. Energies are from the lowest ordering in DFT, and ± is the standard error over the boxes. Vibrations are left out. The random limit has 1.04 meV per atom (its height over the lowest ordering's fitted energy varies by ± 0.18 over refits) and an entropy of 0.1540 k per atom, from which the rest is integrated. Its error grows on cooling, and can take it below zero
| T (K) | Energy (meV/atom) | Heat capacity (k per shared site) | Entropy (k/atom) | Free energy (meV/atom) |
| --- | --- | --- | --- | --- |
| 40000 | 1.01 ± 0.00 | 0.000 ± 0.000 | 0.1540 | −529.91 |
| 16000 | 1.01 ± 0.00 | 0.000 ± 0.000 | 0.1540 | −211.36 |
| 9000 | 1.01 ± 0.00 | 0.000 ± 0.000 | 0.1540 | −118.45 |
| 6000 | 1.01 ± 0.00 | 0.000 ± 0.000 | 0.1540 | −78.63 |
| 4000 | 1.00 ± 0.00 | 0.000 ± 0.000 | 0.1540 | −52.08 |
| 3000 | 1.00 ± 0.00 | 0.000 ± 0.000 | 0.1540 | −38.81 |
| 2400 | 0.99 ± 0.00 | 0.001 ± 0.000 | 0.1540 | −30.85 |
| 2000 | 0.98 ± 0.00 | 0.001 ± 0.000 | 0.1539 | −25.55 |
| 1700 | 0.98 ± 0.00 | 0.001 ± 0.000 | 0.1539 | −21.57 |
| 1450 | 0.97 ± 0.00 | 0.002 ± 0.000 | 0.1538 | −18.25 |
| 1200 | 0.96 ± 0.00 | 0.002 ± 0.000 | 0.1538 | −14.94 |
| 1050 | 0.95 ± 0.00 | 0.003 ± 0.000 | 0.1537 | −12.95 |
| 900 | 0.94 ± 0.00 | 0.004 ± 0.000 | 0.1535 | −10.97 |
| 780 | 0.93 ± 0.00 | 0.006 ± 0.000 | 0.1534 | −9.38 |
| 680 | 0.92 ± 0.00 | 0.008 ± 0.000 | 0.1532 | −8.06 |
| 600 | 0.90 ± 0.00 | 0.010 ± 0.001 | 0.1529 | −7.00 |
| 520 | 0.89 ± 0.00 | 0.012 ± 0.001 | 0.1526 | −5.95 |
| 450 | 0.87 ± 0.00 | 0.018 ± 0.001 | 0.1521 | −5.03 |
| 390 | 0.85 ± 0.00 | 0.022 ± 0.002 | 0.1515 | −4.25 |
| 340 | 0.82 ± 0.00 | 0.025 ± 0.002 | 0.1507 | −3.59 |
| 300 | 0.80 ± 0.00 | 0.036 ± 0.002 | 0.1498 | −3.08 |
| 260 | 0.77 ± 0.00 | 0.050 ± 0.004 | 0.1485 | −2.56 |
| 225 | 0.73 ± 0.00 | 0.062 ± 0.004 | 0.1467 | −2.12 |
| 195 | 0.69 ± 0.00 | 0.068 ± 0.006 | 0.1445 | −1.74 |
| 170 | 0.64 ± 0.00 | 0.095 ± 0.005 | 0.1415 | −1.43 |
| 145 | 0.59 ± 0.00 | 0.126 ± 0.009 | 0.1376 | −1.13 |
| 125 | 0.53 ± 0.00 | 0.139 ± 0.011 | 0.1324 | −0.90 |
| 105 | 0.46 ± 0.00 | 0.204 ± 0.012 | 0.1249 | −0.68 |
| 90 | 0.38 ± 0.00 | 0.287 ± 0.019 | 0.1161 | −0.52 |
| 80 | 0.32 ± 0.00 | 0.327 ± 0.013 | 0.1082 | −0.42 |
| 77 | 0.30 ± 0.00 | 0.361 ± 0.012 | 0.1047 | −0.39 |
| 75 | 0.29 ± 0.00 | 0.341 ± 0.013 | 0.1026 | −0.38 |
| 71 | 0.26 ± 0.00 | 0.395 ± 0.016 | 0.0980 | −0.34 |
| 68 | 0.23 ± 0.00 | 0.427 ± 0.019 | 0.0931 | −0.32 |
| 65 | 0.20 ± 0.00 | 0.507 ± 0.022 | 0.0886 | −0.29 |
| 62 | 0.17 ± 0.00 | 0.496 ± 0.019 | 0.0832 | −0.27 |
| 59 | 0.14 ± 0.00 | 0.497 ± 0.033 | 0.0767 | −0.25 |
| 55 | 0.10 ± 0.00 | 0.457 ± 0.037 | 0.0683 | −0.23 |
| 52 | 0.06 ± 0.00 | 0.380 ± 0.025 | 0.0601 | −0.21 |
| 50 | 0.04 ± 0.00 | 0.433 ± 0.032 | 0.0555 | −0.20 |
| 49 | 0.03 ± 0.00 | 0.333 ± 0.029 | 0.0533 | −0.19 |
| 40 | −0.02 ± 0.00 | 0.202 ± 0.024 | 0.0389 | −0.16 |

Order of Ba/Eu in those boxes. α is the Warren–Cowley parameter of a shell, with its number of neighbours: negative where unlike neighbours are commoner than by chance. The strongest wave's share of the occupations' variance, and the correlation beyond a quarter of the box along each axis (a root mean square), are near 0 without long-range order. Both leave out the order that comes from each element's preference for kinds of site, which the next table has, so they are also 0 in a crystal that is fully ordered in that way
| T (K) | α at 5.27 Å (8) | α at 7.21 Å (2) | α at 7.47 Å (4) | α at 9.07 Å (12) | α at 10.24 Å (1) | Strongest wave | Far along a | Far along b | Far along c |
| --- | --- | --- | --- | --- | --- | --- | --- | --- | --- |
| 40000 | 0.002 | −0.003 | 0.000 | −0.001 | 0.000 | 0.014 | 0.03 | 0.02 | 0.03 |
| 16000 | 0.000 | 0.002 | −0.001 | 0.000 | 0.004 | 0.014 | 0.03 | 0.02 | 0.03 |
| 9000 | −0.001 | 0.000 | 0.000 | 0.001 | 0.001 | 0.014 | 0.02 | 0.03 | 0.03 |
| 6000 | −0.002 | 0.004 | −0.004 | −0.001 | 0.000 | 0.014 | 0.03 | 0.02 | 0.03 |
| 4000 | 0.000 | 0.002 | 0.000 | 0.000 | −0.001 | 0.014 | 0.03 | 0.03 | 0.02 |
| 3000 | 0.002 | 0.013 | −0.006 | 0.003 | −0.004 | 0.014 | 0.03 | 0.03 | 0.03 |
| 2400 | 0.004 | 0.011 | −0.008 | 0.000 | −0.012 | 0.014 | 0.03 | 0.03 | 0.03 |
| 2000 | 0.003 | 0.014 | −0.005 | 0.000 | −0.005 | 0.013 | 0.03 | 0.03 | 0.03 |
| 1700 | 0.003 | 0.016 | −0.008 | 0.003 | −0.014 | 0.014 | 0.02 | 0.02 | 0.03 |
| 1450 | 0.006 | 0.022 | −0.004 | 0.000 | −0.005 | 0.014 | 0.02 | 0.03 | 0.03 |
| 1200 | 0.008 | 0.027 | −0.009 | −0.001 | −0.007 | 0.014 | 0.02 | 0.03 | 0.02 |
| 1050 | 0.008 | 0.027 | −0.007 | 0.002 | −0.008 | 0.013 | 0.02 | 0.03 | 0.03 |
| 900 | 0.008 | 0.038 | −0.009 | 0.000 | −0.011 | 0.014 | 0.02 | 0.03 | 0.03 |
| 780 | 0.011 | 0.035 | −0.012 | 0.000 | −0.013 | 0.014 | 0.02 | 0.02 | 0.03 |
| 680 | 0.012 | 0.043 | −0.012 | 0.003 | −0.007 | 0.013 | 0.03 | 0.02 | 0.03 |
| 600 | 0.012 | 0.051 | −0.013 | 0.001 | −0.021 | 0.014 | 0.03 | 0.02 | 0.03 |
| 520 | 0.017 | 0.053 | −0.010 | 0.001 | −0.016 | 0.014 | 0.02 | 0.03 | 0.02 |
| 450 | 0.019 | 0.060 | −0.012 | 0.002 | −0.032 | 0.014 | 0.02 | 0.03 | 0.02 |
| 390 | 0.020 | 0.075 | −0.017 | 0.002 | −0.028 | 0.014 | 0.03 | 0.03 | 0.03 |
| 340 | 0.021 | 0.079 | −0.015 | 0.002 | −0.036 | 0.014 | 0.02 | 0.03 | 0.03 |
| 300 | 0.026 | 0.091 | −0.015 | 0.002 | −0.040 | 0.014 | 0.03 | 0.03 | 0.02 |
| 260 | 0.029 | 0.107 | −0.014 | 0.003 | −0.047 | 0.014 | 0.03 | 0.03 | 0.03 |
| 225 | 0.032 | 0.122 | −0.012 | 0.002 | −0.051 | 0.014 | 0.03 | 0.03 | 0.03 |
| 195 | 0.036 | 0.135 | −0.014 | 0.002 | −0.056 | 0.015 | 0.02 | 0.03 | 0.03 |
| 170 | 0.044 | 0.157 | −0.007 | 0.002 | −0.072 | 0.016 | 0.03 | 0.03 | 0.03 |
| 145 | 0.047 | 0.178 | 0.000 | 0.003 | −0.090 | 0.016 | 0.03 | 0.03 | 0.03 |
| 125 | 0.057 | 0.207 | 0.008 | 0.002 | −0.101 | 0.017 | 0.03 | 0.03 | 0.03 |
| 105 | 0.070 | 0.242 | 0.016 | 0.000 | −0.113 | 0.020 | 0.03 | 0.03 | 0.03 |
| 90 | 0.085 | 0.278 | 0.031 | 0.002 | −0.131 | 0.025 | 0.03 | 0.03 | 0.04 |
| 80 | 0.102 | 0.308 | 0.041 | 0.006 | −0.140 | 0.030 | 0.04 | 0.04 | 0.05 |
| 77 | 0.108 | 0.319 | 0.045 | 0.005 | −0.143 | 0.033 | 0.04 | 0.04 | 0.05 |
| 75 | 0.114 | 0.326 | 0.046 | 0.006 | −0.148 | 0.036 | 0.04 | 0.05 | 0.06 |
| 71 | 0.123 | 0.340 | 0.053 | 0.008 | −0.154 | 0.040 | 0.04 | 0.05 | 0.07 |
| 68 | 0.136 | 0.353 | 0.058 | 0.011 | −0.167 | 0.052 | 0.05 | 0.06 | 0.10 |
| 65 | 0.143 | 0.366 | 0.062 | 0.012 | −0.172 | 0.057 | 0.05 | 0.06 | 0.12 |
| 62 | 0.158 | 0.382 | 0.067 | 0.015 | −0.179 | 0.072 | 0.06 | 0.07 | 0.15 |
| 59 | 0.173 | 0.395 | 0.077 | 0.021 | −0.194 | 0.113 | 0.09 | 0.09 | 0.23 |
| 55 | 0.190 | 0.414 | 0.086 | 0.022 | −0.203 | 0.135 | 0.11 | 0.11 | 0.30 |
| 52 | 0.210 | 0.432 | 0.095 | 0.029 | −0.216 | 0.173 | 0.14 | 0.13 | 0.40 |
| 50 | 0.217 | 0.440 | 0.105 | 0.030 | −0.217 | 0.185 | 0.15 | 0.14 | 0.45 |
| 49 | 0.221 | 0.444 | 0.110 | 0.032 | −0.216 | 0.197 | 0.17 | 0.14 | 0.47 |
| 40 | 0.243 | 0.470 | 0.123 | 0.038 | −0.220 | 0.235 | 0.21 | 0.17 | 0.58 |

The three sizes side by side, as 4×4×4 / 6×6×4 / 12×6×6 cells, with about 512 / 173 / 31 kept sweeps at each temperature. A larger box whose energy stays above a smaller one's may have fallen out of equilibrium, and its entropy is then too high
| T (K) | Energy (meV/atom) | Heat capacity (k per shared site) | Strongest wave of Ba/Eu |
| --- | --- | --- | --- |
| 40000 | 1.02 / 1.02 / 1.01 | 0.00 / 0.00 / 0.00 | 0.07 / 0.04 / 0.01 |
| 16000 | 1.02 / 1.02 / 1.01 | 0.00 / 0.00 / 0.00 | 0.07 / 0.04 / 0.01 |
| 9000 | 1.01 / 1.01 / 1.01 | 0.00 / 0.00 / 0.00 | 0.07 / 0.04 / 0.01 |
| 6000 | 1.01 / 1.01 / 1.01 | 0.00 / 0.00 / 0.00 | 0.07 / 0.04 / 0.01 |
| 4000 | 1.00 / 1.00 / 1.00 | 0.00 / 0.00 / 0.00 | 0.07 / 0.03 / 0.01 |
| 3000 | 1.00 / 0.99 / 1.00 | 0.00 / 0.00 / 0.00 | 0.07 / 0.04 / 0.01 |
| 2400 | 0.99 / 0.99 / 0.99 | 0.00 / 0.00 / 0.00 | 0.07 / 0.04 / 0.01 |
| 2000 | 0.98 / 0.99 / 0.98 | 0.00 / 0.00 / 0.00 | 0.07 / 0.04 / 0.01 |
| 1700 | 0.98 / 0.98 / 0.98 | 0.00 / 0.00 / 0.00 | 0.07 / 0.04 / 0.01 |
| 1450 | 0.97 / 0.97 / 0.97 | 0.00 / 0.00 / 0.00 | 0.07 / 0.04 / 0.01 |
| 1200 | 0.96 / 0.96 / 0.96 | 0.00 / 0.00 / 0.00 | 0.07 / 0.04 / 0.01 |
| 1050 | 0.96 / 0.95 / 0.95 | 0.00 / 0.00 / 0.00 | 0.07 / 0.04 / 0.01 |
| 900 | 0.94 / 0.94 / 0.94 | 0.00 / 0.00 / 0.00 | 0.07 / 0.04 / 0.01 |
| 780 | 0.93 / 0.93 / 0.93 | 0.01 / 0.01 / 0.01 | 0.07 / 0.04 / 0.01 |
| 680 | 0.92 / 0.92 / 0.92 | 0.01 / 0.01 / 0.01 | 0.07 / 0.04 / 0.01 |
| 600 | 0.90 / 0.91 / 0.90 | 0.01 / 0.01 / 0.01 | 0.07 / 0.04 / 0.01 |
| 520 | 0.89 / 0.89 / 0.89 | 0.01 / 0.01 / 0.01 | 0.07 / 0.04 / 0.01 |
| 450 | 0.87 / 0.87 / 0.87 | 0.02 / 0.02 / 0.02 | 0.07 / 0.04 / 0.01 |
| 390 | 0.85 / 0.85 / 0.85 | 0.02 / 0.02 / 0.02 | 0.07 / 0.04 / 0.01 |
| 340 | 0.82 / 0.82 / 0.82 | 0.03 / 0.03 / 0.03 | 0.07 / 0.04 / 0.01 |
| 300 | 0.80 / 0.80 / 0.80 | 0.04 / 0.04 / 0.04 | 0.07 / 0.04 / 0.01 |
| 260 | 0.77 / 0.76 / 0.77 | 0.05 / 0.05 / 0.05 | 0.07 / 0.04 / 0.01 |
| 225 | 0.73 / 0.73 / 0.73 | 0.06 / 0.06 / 0.06 | 0.07 / 0.04 / 0.01 |
| 195 | 0.69 / 0.69 / 0.69 | 0.08 / 0.08 / 0.07 | 0.07 / 0.04 / 0.01 |
| 170 | 0.64 / 0.65 / 0.64 | 0.10 / 0.10 / 0.10 | 0.08 / 0.04 / 0.02 |
| 145 | 0.59 / 0.59 / 0.59 | 0.13 / 0.13 / 0.13 | 0.08 / 0.04 / 0.02 |
| 125 | 0.53 / 0.53 / 0.53 | 0.17 / 0.17 / 0.14 | 0.08 / 0.04 / 0.02 |
| 105 | 0.46 / 0.45 / 0.46 | 0.22 / 0.23 / 0.20 | 0.09 / 0.05 / 0.02 |
| 90 | 0.38 / 0.38 / 0.38 | 0.29 / 0.28 / 0.29 | 0.10 / 0.06 / 0.03 |
| 80 | 0.32 / 0.32 / 0.32 | 0.38 / 0.38 / 0.33 | 0.13 / 0.07 / 0.03 |
| 77 | 0.29 / 0.30 / 0.30 | 0.42 / 0.38 / 0.36 | 0.14 / 0.08 / 0.03 |
| 75 | 0.28 / 0.28 / 0.29 | 0.43 / 0.40 / 0.34 | 0.15 / 0.08 / 0.04 |
| 71 | 0.24 / 0.25 / 0.26 | 0.46 / 0.49 / 0.39 | 0.17 / 0.10 / 0.04 |
| 68 | 0.22 / 0.22 / 0.23 | 0.48 / 0.50 / 0.43 | 0.18 / 0.11 / 0.05 |
| 65 | 0.18 / 0.19 / 0.20 | 0.49 / 0.54 / 0.51 | 0.21 / 0.14 / 0.06 |
| 62 | 0.16 / 0.16 / 0.17 | 0.53 / 0.56 / 0.50 | 0.22 / 0.16 / 0.07 |
| 59 | 0.13 / 0.12 / 0.14 | 0.50 / 0.58 / 0.50 | 0.24 / 0.21 / 0.11 |
| 55 | 0.09 / 0.09 / 0.10 | 0.55 / 0.51 / 0.46 | 0.24 / 0.26 / 0.13 |
| 52 | 0.06 / 0.05 / 0.06 | 0.55 / 0.45 / 0.38 | 0.24 / 0.28 / 0.17 |
| 50 | 0.03 / 0.04 / 0.04 | 0.51 / 0.43 / 0.43 | 0.24 / 0.28 / 0.19 |
| 49 | 0.02 / 0.02 / 0.03 | 0.55 / 0.41 / 0.33 | 0.24 / 0.27 / 0.20 |
| 40 | −0.04 / −0.04 / −0.02 | 0.36 / 0.21 / 0.20 | 0.25 / 0.29 / 0.23 |
